# A search under pressure: Sr5Ti9Hg3PbO27

DFT here is VASP in r²SCAN+rVV10.

S1 at 12 GPa, as DFT relaxed it:
P1; a 5.364, b 9.339, c 11.460, α 114.0, β 90.0, γ 106.7
Sr 0.329 0.164 0.054
Sr 0.999 0.502 0.168
Sr 0.666 0.837 0.273
Sr 0.336 0.171 0.382
Sr 0.661 0.827 0.948
Ti 0.500 0.507 0.337
Ti 0.176 0.840 0.449
Ti 0.832 0.166 0.554
Ti 0.497 0.498 0.664
Ti 0.169 0.827 0.772
Ti 0.824 0.158 0.884
Ti 0.496 0.494 0.000
Ti 0.162 0.833 0.111
Ti 0.835 0.171 0.221
Hg 0.003 0.503 0.497
Hg 0.669 0.833 0.610
Hg 0.331 0.163 0.723
Pb 0.993 0.492 0.836
O 0.060 0.029 0.820
O 0.161 0.340 0.267
O 0.836 0.154 0.049
O 0.649 0.323 0.953
O 0.862 0.638 0.402
O 0.519 0.510 0.172
O 0.342 0.672 0.057
O 0.472 0.028 0.495
O 0.139 0.829 0.280
O 0.005 0.002 0.167
O 0.203 0.292 0.616
O 0.859 0.160 0.388
O 0.644 0.321 0.272
O 0.798 0.701 0.716
O 0.423 0.484 0.496
O 0.379 0.689 0.384
O 0.526 0.975 0.835
O 0.238 0.835 0.611
O 0.929 0.964 0.505
O 0.154 0.345 0.953
O 0.771 0.179 0.724
O 0.737 0.371 0.599
O 0.835 0.664 0.055
O 0.527 0.504 0.832
O 0.278 0.638 0.723
O 0.501 0.996 0.169
O 0.148 0.841 0.942
Sr has 11 or 12 O at 2.44–2.87 Å; Ti has 6 O at 1.86–2.01 Å; Hg has 4 or 5 O at 2.24–2.68 Å; Pb has 11 O at 2.47–2.91 Å.

VASP's OSZICAR for S1 at 12 GPa, and the stress from its OUTCAR, to which the script adds a correction for the finite basis (the Pulay stress):
       N       E                     dE             d eps       ncg     rms          rms(c)
DAV:   1    -0.721428366478E+03   -0.72143E+03   -0.11584E+01 19624   0.224E+01    0.231E+01
DAV:   2    -0.721227301841E+03    0.20106E+00   -0.14516E+00 21048   0.116E+01    0.143E+01
DAV:   3    -0.721249418584E+03   -0.22117E-01   -0.44865E-01 21448   0.642E+00    0.170E+00
DAV:   4    -0.721209319710E+03    0.40099E-01   -0.16318E-01 21632   0.348E+00    0.109E+00
DAV:   5    -0.721208874994E+03    0.44472E-03   -0.29762E-02 22192   0.105E+00    0.965E-01
DAV:   6    -0.721208579289E+03    0.29570E-03   -0.36055E-03 22240   0.366E-01    0.605E-01
DAV:   7    -0.721207891003E+03    0.68829E-03   -0.36478E-03 20928   0.317E-01    0.134E-01
DAV:   8    -0.721207924274E+03   -0.33271E-04   -0.55838E-04 21136   0.176E-01    0.651E-02
DAV:   9    -0.721207931412E+03   -0.71385E-05   -0.90041E-05 14224   0.593E-02
   1 F= -.72120793E+03 E0= -.72120793E+03  d E =-.144121E-65
  in kB     112.33094   112.26434   112.28461     0.11765     0.03724     0.03353
  external pressure =      112.29 kB  Pullay stress =        0.00 kB

S3 at 12 GPa, as DFT relaxed it:
P1; a 5.364, b 9.339, c 11.461, α 114.0, β 90.0, γ 106.7
Sr 0.003 0.004 0.161
Sr 0.664 0.328 0.616
Sr 0.999 0.996 0.831
Sr 0.668 0.334 0.946
Sr 0.337 0.670 0.050
Ti 0.503 0.005 0.000
Ti 0.173 0.340 0.115
Ti 0.830 0.673 0.226
Ti 0.502 0.000 0.333
Ti 0.167 0.330 0.442
Ti 0.822 0.658 0.548
Ti 0.498 0.992 0.661
Ti 0.163 0.327 0.777
Ti 0.836 0.666 0.888
Hg 0.667 0.335 0.275
Hg 0.330 0.666 0.388
Hg 0.996 0.996 0.502
Pb 0.331 0.662 0.725
O 0.162 0.837 0.946
O 0.347 0.174 0.046
O 0.469 0.994 0.167
O 0.844 0.153 0.050
O 0.941 0.471 0.179
O 0.225 0.317 0.274
O 0.475 0.523 0.162
O 0.724 0.862 0.274
O 0.761 0.667 0.388
O 0.202 0.797 0.283
O 0.258 0.125 0.396
O 0.574 0.015 0.503
O 0.799 0.205 0.380
O 0.068 0.532 0.490
O 0.143 0.336 0.609
O 0.530 0.467 0.500
O 0.621 0.810 0.613
O 0.856 0.668 0.719
O 0.136 0.861 0.598
O 0.358 0.178 0.727
O 0.486 0.992 0.829
O 0.840 0.157 0.730
O 0.990 0.494 0.833
O 0.158 0.340 0.949
O 0.498 0.502 0.834
O 0.663 0.830 0.948
O 0.856 0.662 0.058
Sr has 11 or 12 O at 2.44–2.91 Å; Ti has 6 O at 1.87–2.01 Å; Hg has 4 or 5 O at 2.24–2.69 Å; Pb has 11 O at 2.48–2.90 Å.

VASP's OSZICAR for S3 at 12 GPa, and the stress from its OUTCAR, to which the script adds a correction for the finite basis (the Pulay stress):
       N       E                     dE             d eps       ncg     rms          rms(c)
DAV:   1    -0.721398754667E+03   -0.72140E+03   -0.11718E+01 19744   0.224E+01    0.221E+01
DAV:   2    -0.721222670497E+03    0.17608E+00   -0.13646E+00 20920   0.112E+01    0.138E+01
DAV:   3    -0.721247566736E+03   -0.24896E-01   -0.45887E-01 21480   0.612E+00    0.186E+00
DAV:   4    -0.721209259768E+03    0.38307E-01   -0.16258E-01 21512   0.343E+00    0.115E+00
DAV:   5    -0.721208898357E+03    0.36141E-03   -0.30330E-02 22208   0.105E+00    0.102E+00
DAV:   6    -0.721208838039E+03    0.60318E-04   -0.35605E-03 22152   0.389E-01    0.579E-01
DAV:   7    -0.721208116442E+03    0.72160E-03   -0.33604E-03 20888   0.328E-01    0.154E-01
DAV:   8    -0.721208135391E+03   -0.18949E-04   -0.65112E-04 21192   0.177E-01    0.706E-02
DAV:   9    -0.721208143520E+03   -0.81290E-05   -0.11953E-04 15208   0.653E-02
   1 F= -.72120814E+03 E0= -.72120814E+03  d E =-.456284-124
  in kB     112.46985   112.38346   112.38150    -0.00166     0.00150    -0.01649
  external pressure =      112.41 kB  Pullay stress =        0.00 kB

S5 at 12 GPa, as DFT relaxed it:
P1; a 5.365, b 8.514, c 11.473, α 89.3, β 89.7, γ 72.0
Sr 0.360 0.407 0.604
Sr 0.914 0.297 0.826
Sr 0.135 0.860 0.720
Sr 0.683 0.750 0.942
Sr 0.580 0.969 0.499
Ti 0.970 0.187 0.549
Ti 0.524 0.080 0.776
Ti 0.071 0.971 0.999
Ti 0.294 0.524 0.884
Ti 0.867 0.413 0.103
Ti 0.424 0.297 0.324
Ti 0.630 0.856 0.220
Ti 0.199 0.744 0.441
Ti 0.746 0.634 0.663
Hg 0.248 0.634 0.162
Hg 0.470 0.196 0.051
Hg 0.027 0.073 0.272
Pb 0.810 0.518 0.385
O 0.820 0.029 0.879
O 0.177 0.744 0.938
O 0.771 0.950 0.091
O 0.309 0.866 0.125
O 0.749 0.636 0.158
O 0.466 0.792 0.349
O 0.932 0.834 0.314
O 0.321 0.522 0.385
O 0.936 0.695 0.534
O 0.190 0.401 0.196
O 0.451 0.084 0.267
O 0.181 0.256 0.436
O 0.678 0.233 0.443
O 0.090 0.965 0.499
O 0.746 0.133 0.661
O 0.246 0.133 0.662
O 0.645 0.855 0.718
O 0.319 0.007 0.888
O 0.437 0.686 0.568
O 0.849 0.411 0.606
O 0.560 0.573 0.790
O 0.059 0.581 0.755
O 0.407 0.301 0.826
O 0.024 0.477 0.972
O 0.562 0.438 0.009
O 0.042 0.185 0.053
O 0.723 0.316 0.230
Sr has 11 or 12 O at 2.49–2.99 Å; Ti has 6 O at 1.87–2.03 Å; Hg has 2 to 6 O at 2.13–2.71 Å; Pb has 11 O at 2.52–2.95 Å.

VASP's OSZICAR for S5 at 12 GPa, and the stress from its OUTCAR, to which the script adds a correction for the finite basis (the Pulay stress):
       N       E                     dE             d eps       ncg     rms          rms(c)
DAV:   1    -0.721495752522E+03   -0.72150E+03   -0.11477E+01 13688   0.227E+01    0.234E+01
DAV:   2    -0.721253954481E+03    0.24180E+00   -0.15898E+00 14728   0.122E+01    0.145E+01
DAV:   3    -0.721269904710E+03   -0.15950E-01   -0.42690E-01 14904   0.672E+00    0.169E+00
DAV:   4    -0.721230135212E+03    0.39769E-01   -0.17410E-01 15216   0.356E+00    0.108E+00
DAV:   5    -0.721229689333E+03    0.44588E-03   -0.29689E-02 15600   0.109E+00    0.969E-01
DAV:   6    -0.721229217424E+03    0.47191E-03   -0.37611E-03 15456   0.352E-01    0.634E-01
DAV:   7    -0.721228502871E+03    0.71455E-03   -0.38879E-03 14568   0.314E-01    0.127E-01
DAV:   8    -0.721228548585E+03   -0.45714E-04   -0.56643E-04 14752   0.179E-01    0.605E-02
DAV:   9    -0.721228554895E+03   -0.63103E-05   -0.70511E-05  8800   0.588E-02
   1 F= -.72122855E+03 E0= -.72122855E+03  d E =-.290310E-45
  in kB     112.34412   112.63228   112.22472    -0.00221    -0.29915    -0.03458
  external pressure =      112.40 kB  Pullay stress =        0.00 kB

TiPbO3 at 12 GPa, as DFT relaxed it:
P4mm; a 3.844, b 3.844, c 3.902, α 90.0, β 90.0, γ 90.0
Ti 1a 0.000 0.000 0.560
Pb 1b 0.500 0.500 0.077
O 2c 0.500 0.000 0.513
O 1a 0.000 0.000 0.026
Ti has 6 O at 1.82–2.08 Å; Pb has 12 O at 2.57–2.92 Å.

VASP's OSZICAR for TiPbO3 at 12 GPa, and the stress from its OUTCAR, to which the script adds a correction for the finite basis (the Pulay stress):
       N       E                     dE             d eps       ncg     rms          rms(c)
DAV:   1    -0.101416548943E+03   -0.10142E+03   -0.78922E+00  5984   0.273E+01    0.533E+00
DAV:   2    -0.100719827755E+03    0.69672E+00   -0.55182E+00  6384   0.204E+01    0.230E+00
DAV:   3    -0.100649407132E+03    0.70421E-01   -0.54466E-01  6592   0.636E+00    0.424E-01
DAV:   4    -0.100647448151E+03    0.19590E-02   -0.38940E-02  6400   0.202E+00    0.215E-01
DAV:   5    -0.100646762869E+03    0.68528E-03   -0.11741E-02  5904   0.120E+00    0.111E-01
DAV:   6    -0.100646546455E+03    0.21641E-03   -0.15225E-03  6640   0.321E-01    0.209E-02
DAV:   7    -0.100646550310E+03   -0.38553E-05   -0.50540E-05  6592   0.693E-02    0.642E-03
DAV:   8    -0.100646550501E+03   -0.19036E-06   -0.16866E-05  5840   0.371E-02    0.614E-03
DAV:   9    -0.100646549647E+03    0.85383E-06   -0.34504E-06  3840   0.177E-02
   1 F= -.10064655E+03 E0= -.10064655E+03  d E =-.679053E-47
  in kB     112.78744   112.78744   112.56341     0.00000    -0.00000     0.00000
  external pressure =      112.71 kB  Pullay stress =        0.00 kB

TiHgO3 at 12 GPa, as DFT relaxed it:
R-3c; a 5.300, b 5.300, c 13.265, α 90.0, β 90.0, γ 120.0
Ti 6b 0.000 0.000 0.500
Hg 6a 0.000 0.000 0.250
O 18e 0.584 0.584 0.250
Ti has 6 O at 1.94 Å; Hg has 3 O at 2.21 Å.

VASP's OSZICAR for TiHgO3 at 12 GPa, and the stress from its OUTCAR, to which the script adds a correction for the finite basis (the Pulay stress):
       N       E                     dE             d eps       ncg     rms          rms(c)
DAV:   1    -0.183496691973E+03   -0.18350E+03   -0.20288E+00  4720   0.191E+01    0.383E+00
DAV:   2    -0.183231385581E+03    0.26531E+00   -0.64039E-01  5136   0.145E+01    0.190E+00
DAV:   3    -0.183188689616E+03    0.42696E-01   -0.85802E-02  5296   0.508E+00    0.819E-01
DAV:   4    -0.183188840914E+03   -0.15130E-03   -0.10167E-02  5152   0.103E+00    0.432E-01
DAV:   5    -0.183188921836E+03   -0.80922E-04   -0.12335E-03  5360   0.567E-01    0.239E-01
DAV:   6    -0.183188959275E+03   -0.37439E-04   -0.34162E-04  5136   0.180E-01    0.381E-02
DAV:   7    -0.183188958480E+03    0.79519E-06   -0.15199E-05  4528   0.596E-02
   1 F= -.18318896E+03 E0= -.18318896E+03  d E =-.776757E-28
  in kB     112.28363   112.28363   111.82732     0.00000     0.00000     0.00000
  external pressure =      112.13 kB  Pullay stress =        0.00 kB

SrTiO3 at 12 GPa, as DFT relaxed it:
I4/mcm; a 5.392, b 5.392, c 7.689, α 90.0, β 90.0, γ 90.0
Sr 4b 0.000 0.500 0.250
Ti 4c 0.000 0.000 0.500
O 8h 0.777 0.723 0.500
O 4a 0.000 0.000 0.250
Sr has 12 O at 2.57–2.85 Å; Ti has 6 O at 1.92 Å.

VASP's OSZICAR for SrTiO3 at 12 GPa, and the stress from its OUTCAR, to which the script adds a correction for the finite basis (the Pulay stress):
       N       E                     dE             d eps       ncg     rms          rms(c)
DAV:   1    -0.138616050127E+03   -0.13862E+03   -0.23518E+00  9528   0.135E+01    0.217E+01
DAV:   2    -0.138619582868E+03   -0.35327E-02   -0.80976E-02  9888   0.315E+00    0.129E+01
DAV:   3    -0.138619825910E+03   -0.24304E-03   -0.43152E-02  8600   0.123E+00    0.213E+00
DAV:   4    -0.138618488140E+03    0.13378E-02   -0.60676E-03 10464   0.781E-01    0.380E-01
DAV:   5    -0.138618320241E+03    0.16790E-03   -0.14600E-03  9432   0.332E-01    0.394E-01
DAV:   6    -0.138618318891E+03    0.13497E-05   -0.78354E-05  9952   0.962E-02    0.473E-02
DAV:   7    -0.138618316226E+03    0.26652E-05   -0.20535E-05  8496   0.423E-02
   1 F= -.13861832E+03 E0= -.13861832E+03  d E =-.188020E-43
  in kB     112.12156   112.12156   112.74860     0.00000    -0.00000    -0.00000
  external pressure =      112.33 kB  Pullay stress =        0.00 kB
